# Excerpts of the magnetic runs: Rb3Er2Cl3O12 (part 4 of 4)

These runs are our DFT code's, and start from VASP's structure. Unless another functional is named they are based on r²SCAN, with a Hubbard U where the polymorph has one.

The nominal charges in Rb3Er2Cl3O12 are Rb +1, Er +3, Cl +5 and O -2.


The order that is called the lowest from here on, polymorph S6
dduduududddd in 100/010/001

Heisenberg fit, E = −Σ J s·s′ over pairs of unit spins within 10.0 Å, polymorph S6: 33 orders, rms energy 256.400 meV, rms miss of an order that is left out 248.670 meV
pair   distance (Å)  pairs a cell  J (meV)         error (meV)
Er–Er  3.17–3.25     4             not determined
Er–Er  3.81–3.91     4             not determined
Er–Er  4.14–4.22     4             not determined
Er–Er  4.65–4.80     4             not determined
Er–Er  6.27–6.30     8             not determined
Er–Er  6.74–6.81     2             not determined
Er–Er  7.00–7.12     5             not determined
Er–Er  7.23–7.38     7             not determined
Er–Er  7.59–7.72     2             not determined
Er–Er  8.85–8.93     8             not determined
Er–Er  9.14–9.27     4             not determined
Er–Er  9.54–9.56     4             not determined
Er–Er  9.80–9.99     10            not determined
Er–O   6.15–6.34     5             not determined
Er–O   6.44–6.44     1             not determined
Er–O   6.85–6.91     2             not determined
Er–O   7.06–7.08     2             not determined
Er–O   7.47–7.63     4             not determined
Er–O   7.70–7.90     10            not determined
Er–O   7.91–8.06     3             not determined
Er–O   8.12–8.29     4             not determined
Er–O   8.36–8.48     3             not determined
Er–O   8.70–8.89     6             not determined
Er–O   8.92–9.11     9             not determined
Er–O   9.12–9.30     5             not determined
Er–O   9.34–9.48     5             not determined
Er–O   9.57–9.74     12            not determined
Er–O   9.77–9.97     16            not determined
O–O    3.10–3.25     12            5.072           3.814
O–O    3.47–3.66     11            not determined
O–O    3.76–3.94     5             not determined
O–O    4.01–4.19     4             not determined
O–O    4.29–4.49     4             not determined
O–O    4.51–4.58     4             not determined
O–O    4.72–4.76     2             not determined
O–O    5.01–5.19     4             not determined
O–O    5.25–5.31     2             not determined
O–O    5.49–5.68     12            not determined
O–O    5.69–5.77     3             not determined
O–O    5.92–6.11     5             not determined
O–O    6.12–6.30     22            not determined
O–O    6.36–6.55     9             not determined
O–O    6.56–6.75     7             not determined
O–O    6.80–7.00     8             not determined
O–O    7.01–7.09     5             not determined
O–O    7.23–7.42     8             not determined
O–O    7.46–7.58     8             not determined
O–O    7.67–7.75     3             not determined
O–O    7.91–8.00     2             not determined
O–O    8.11–8.25     5             not determined
O–O    8.36–8.53     14            not determined
O–O    8.65–8.85     20            not determined
O–O    8.87–9.06     14            not determined
O–O    9.12–9.29     10            not determined
O–O    9.33–9.52     19            not determined
O–O    9.55–9.68     16            not determined
O–O    9.80–9.99     4             not determined
a spin had nearly vanished in some of the runs that this fit was given, which can distort the couplings




No Monte Carlo for polymorph S6, as the fit doesn't determine the couplings: it misses an order that is left out by over two fifths of the rms energy
range of the orders' energies, a spin, over k_B (K): 575
a spin had nearly vanished in some of the runs, so this range can include the cost of losing it, and not only that of turning spins

The lowest order after its own relaxation in r²SCAN+U+D4, polymorph S6
state         atoms  volume (Å³ an atom)  space group  E (eV)        gap (eV)  moments (μB)
lowest order  40     20.1                 P1           -88213.41994  0.178     O |m| 0.00 to 0.58 Er -2.96,-2.96,-2.96,-2.96



Our DFT code, the run with spin–orbit coupling, polymorph S6. Fully relativistic potentials give this energy a zero of its own.
  R²SCAN+U gives a shell that isn't half full too little orbital moment, in an f shell by several times, so its orbital and total
  moments here are unreliable
Magnetization: |M| = 11.7420 μB,  M = (-11.7420, +0.0014, -0.0005) μB
E sigma→0 (E₀):  -88095.482027 eV
--- Hubbard shell moments (per corrected site; Tr N in electrons; μ in μ_B) ---
  shell 0 (Er): Tr N=10.9987  μ_S=(-2.9024, -0.0001, +0.0002)  μ_L=(-0.9766, -0.0026, +0.0041)  μ=(-3.8790, -0.0027, +0.0043)
  shell 1 (Er): Tr N=10.9993  μ_S=(-2.9019, +0.0003, -0.0002)  μ_L=(-0.9742, +0.0074, -0.0036)  μ=(-3.8761, +0.0077, -0.0038)
  shell 2 (Er): Tr N=10.9988  μ_S=(-2.9024, +0.0001, -0.0001)  μ_L=(-0.9775, +0.0018, -0.0022)  μ=(-3.8799, +0.0019, -0.0023)
  shell 3 (Er): Tr N=10.9989  μ_S=(-2.9023, +0.0001, -0.0001)  μ_L=(-0.9775, +0.0021, -0.0022)  μ=(-3.8797, +0.0023, -0.0023)

Our DFT code, high-frequency dielectric response in HSE06, polymorph S6
The run gave no tensor, so it sets no share of exact exchange, and the final method is HSE06+D4.

On the structure relaxed in HSE06+D4, polymorph S6 (40 atoms, P1, 21.092 Å³ an atom). The gaps are between the points of a coarse k-mesh, and so are upper limits
method and order          E (eV)        gap (eV)  net moment (μB)  moments (μB)
HSE06+D4, lowest order    -88061.07846  1.425     -14.0            O |m| 0.00 to 0.56 Er -2.96,-2.96,-2.96,-2.96
HSE06+D4, parallel spins  -88059.97821  1.459     -4.0             O |m| 0.00 to 0.56 Er -2.96,+2.96,-2.96,-0.99
runs in which some moments turned over or changed size, to under a third, and which so ended in another state than they started in: that relaxation; the first row; the second row
runs in which an O₂ molecule lost its spin, a fault of convergence that leaves the energy too high and can make the gap far too small: the first row
runs in which an ion fell to a lower spin than it had in that relaxation, so that their energies don't compare spin orders: the second row
before its relaxations r²SCAN+U gave this order next to no gap, so these gaps come from the relaxations, from the exact exchange or from the coarse mesh

The lowest order's own cell after that relaxation, and its moments over 0.3 μB, polymorph S6. Some moments turned over or were lost in that relaxation, so this is no longer the lowest order
a =   6.2666  -0.0122  -0.0321  (Å; length 6.267)
b =  -0.0177   6.2877  -0.1225  (Å; length 6.289)
c =  -1.7817  -1.6489  21.4537  (Å; length 21.591)
element  fractional position   moment (μB)
O        0.1113 0.7271 0.6778  -0.55
O        0.0669 0.7504 0.7305  -0.55
O        0.7866 0.4255 0.4999  -0.55
O        0.8836 0.4359 0.5500  -0.56
O        0.5798 0.4943 0.7220  -0.56
O        0.3131 0.1532 0.4986  -0.55
O        0.3741 0.6798 0.5514  +0.55
O        0.6215 0.9809 0.6740  +0.55
O        0.0672 0.2484 0.7321  +0.55
O        0.1002 0.2381 0.6784  +0.55
O        0.3667 0.1724 0.5532  -0.56
O        0.8775 0.9436 0.5542  +0.56
O        0.5395 0.9987 0.7219  +0.56
O        0.2917 0.6537 0.4994  +0.55
O        0.8117 0.9248 0.5005  +0.55
O        0.6225 0.4794 0.6691  -0.55
Er       0.9528 0.6619 0.0722  -2.96
Er       0.3650 0.5927 0.9970  -2.96
Er       0.9279 0.0882 0.9977  +2.96
Er       0.3904 0.1664 0.0712  -2.96

Our DFT code, HSE06+D4, polymorph S6: the lowest order once more, with slower mixing and whole bands filled, since none of the final hybrid runs ended in it. It is on the structure that r²SCAN+U+D4 relaxed, at 500 eV and on a 2×2×1 k-mesh
Crystal: 40 atoms, lattice volume = 803.995 Å³
Magnetization: -12.0000 μB (158.0000 up, 170.0000 down)
Absolute magnetization: 28.4109 μB (∫|ρ↑−ρ↓|, with the PAW one-centre terms)
E sigma→0 (E₀):  -88061.312357 eV
gap on that mesh (eV): 1.550
element  moment in r²SCAN+U (μB)  in HSE06 (μB)
O        -0.57                    -0.57
O        -0.56                    -0.56
O        -0.56                    -0.56
O        -0.57                    -0.57
O        +0.56                    +0.56
O        -0.56                    -0.56
O        +0.57                    +0.57
O        +0.57                    +0.57
O        -0.57                    -0.56
O        -0.57                    -0.56
O        -0.57                    -0.57
O        +0.57                    +0.57
O        +0.56                    +0.56
O        +0.56                    +0.56
O        +0.56                    +0.56
O        +0.57                    +0.57
Er       -2.96                    -2.96
Er       -2.96                    -2.96
Er       -2.96                    -2.96
Er       -2.96                    -2.96
this energy is below that of the earlier row "HSE06+D4, lowest order", so that run had converged to an excited state, and isn't the hybrid's ground state

Starting structure, polymorph S7, from a relaxation in r²SCAN+rVV10 that didn't meet its tolerances
atoms  volume (Å³ an atom)
40     19.544

Our DFT code, linear response in r²SCAN+U, polymorph S7, in a first state, with U in = Er 4.0 eV, cell repeated 2×1×1
Crystal: 80 atoms, lattice volume = 1563.544 Å³
The response gave no U.

Our DFT code, linear response in r²SCAN+U, polymorph S7, in the lowest state of the search below, with U in = Er 4.0 eV, cell repeated 2×1×1
Crystal: 80 atoms, lattice volume = 1563.544 Å³
Er (atom 36 and its equivalents): n₀ = 10.9998, χ₀ = -0.0145 eV⁻¹, χ = -0.0144 eV⁻¹, U = 0.573 eV
Er (atom 37 and its equivalents): n₀ = 10.9997, χ₀ = -0.0145 eV⁻¹, χ = -0.0144 eV⁻¹, U = 0.580 eV
Er (atom 38 and its equivalents): n₀ = 10.9986, χ₀ = -0.0139 eV⁻¹, χ = -0.0138 eV⁻¹, U = 0.673 eV
Er (atom 39 and its equivalents): n₀ = 10.9986, χ₀ = -0.0140 eV⁻¹, χ = -0.0138 eV⁻¹, U = 0.672 eV

U by element, polymorph S7. The U used comes from the state before the last search, as the mean over that element's sites, and the last column is how far it moves when recalculated in that search's lowest state
element  U used (eV)  from                           change (eV)
Er       4.0          not calculated: a trial value  no usable value

Occupation-matrix control in r²SCAN+U, polymorph S7, Er with 11 electrons: 62 of 63 starts converged (its two orbital bases give 63 distinct high-spin fillings), and the lowest 10 are listed.
  
start                                                                        above lowest (eV an ion)  gap (eV)  moments (μB)
↑ x3 y3 z3 x(y2-z2) y(z2-x2) z(x2-y2) xyz, ↓ x3 y3 z3 y(z2-x2)               0.0000                    0.15      O |m| 0.00 to 0.57 Er |m| 2.96 to 2.96
↑ x3 y3 z3 x(y2-z2) y(z2-x2) z(x2-y2) xyz, ↓ y3 x(y2-z2) y(z2-x2) z(x2-y2)   0.0022                    0.17      O |m| 0.00 to 0.58 Er |m| 2.96 to 2.96
↑ x3 y3 z3 x(y2-z2) y(z2-x2) z(x2-y2) xyz, ↓ x3 y3 x(y2-z2) z(x2-y2)         0.0043                    0.17      O |m| 0.00 to 0.58 Er |m| 2.96 to 2.96
↑ x3 y3 z3 x(y2-z2) y(z2-x2) z(x2-y2) xyz, ↓ x(y2-z2) y(z2-x2) z(x2-y2) xyz  0.0044                    0.15      O |m| 0.00 to 0.58 Er |m| 2.96 to 2.96
↑ x3 y3 z3 x(y2-z2) y(z2-x2) z(x2-y2) xyz, ↓ x3 z3 x(y2-z2) xyz              0.0051                    0.15      O |m| 0.00 to 0.57 Er |m| 2.96 to 2.96
↑ x3 y3 z3 x(y2-z2) y(z2-x2) z(x2-y2) xyz, ↓ x3 z3 y(z2-x2) xyz              0.0067                    0.11      O |m| 0.00 to 0.57 Er |m| 2.96 to 2.96
↑ x3 y3 z3 x(y2-z2) y(z2-x2) z(x2-y2) xyz, ↓ y3 x(y2-z2) y(z2-x2) xyz        0.0070                    0.15      O |m| 0.00 to 0.57 Er |m| 2.96 to 2.96
↑ x3 y3 z3 x(y2-z2) y(z2-x2) z(x2-y2) xyz, ↓ x3 y(z2-x2) z(x2-y2) xyz        0.0094                    0.12      O |m| 0.00 to 0.57 Er |m| 2.96 to 2.96
↑ x3 y3 z3 x(y2-z2) y(z2-x2) z(x2-y2) xyz, ↓ y3 z3 z(x2-y2) xyz              0.0132                    0.13      O |m| 0.00 to 0.58 Er |m| 2.96 to 2.96
↑ x3 y3 z3 x(y2-z2) y(z2-x2) z(x2-y2) xyz, ↓ y3 z3 y(z2-x2) z(x2-y2)         0.0138                    0.17      O |m| 0.00 to 0.58 Er |m| 2.96 to 2.96

The routes to the ground state at that U, polymorph S7. Each is named for its start, which the run is free to leave. The fillings tried have the nominal charge's count of electrons, or one within an electron of it. Where none of them beat the state that the search began with, an element's lowest filling is that state's
route                          E (eV)         gap (eV)  moments (μB)
lowest of all                  -88211.31126   0.148     O |m| 0.00 to 0.57 Er +2.96,-2.96,+2.96,-2.96
each element's lowest filling  -88210.80958   0.101     O |m| 0.00 to 0.57 Er +2.96,-2.96,+2.96,+2.96
Our code's search              -88211.30552   0.147     O |m| 0.00 to 0.57 Er +2.96,-2.96,+2.96,-2.96
U-ramping                      not converged            none

Unlike fillings after relaxation of the cell and atoms in r²SCAN+U+D4, polymorph S7. The spin orders are calculated on filling 1
state      atoms  volume (Å³ an atom)  space group  E (eV)        gap (eV)  moments (μB)
filling 1  40     20.201               P1           -88213.33022  0.128     O |m| 0.00 to 0.57 Er +2.96,+2.96,+2.96,+2.96
filling 2  40     20.221               P1           -88213.32495  0.125     O |m| 0.00 to 0.57 Er +2.96,+2.96,+2.96,+2.96

The primitive cell to which the supercells and wavevectors below refer, and its spins, polymorph S7
a =   6.2562   0.0045   0.0422  (Å; length 6.256)
b =  -0.0955   6.3074   0.0986  (Å; length 6.309)
c =  -1.6288  -0.9281  20.4515  (Å; length 20.537)
element  fractional position   moment (μB)
O        0.5891 0.4852 0.6646  +0.57
O        0.2750 0.1695 0.4939  +0.57
O        0.8824 0.4520 0.5451  +0.57
O        0.1786 0.7255 0.7081  +0.57
O        0.7709 0.0051 0.4930  +0.57
O        0.0146 0.2313 0.7059  +0.57
O        0.5705 0.0436 0.7214  +0.57
O        0.3557 0.7334 0.5493  +0.57
Er       0.8953 0.3040 0.0618  +2.96
Er       0.4440 0.3329 0.9819  +2.96
Er       0.8857 0.8487 0.9846  +2.96
Er       0.4561 0.7883 0.0590  +2.96



Orders of polymorph S7 that are left out of that ranking and of the fit
supercell    spins         above parallel (meV a primitive cell)  why
100/010/001  uuuuuuuuudud  486.782                                It lies far off the others' fit, as when an f shell's orbitals turn.





No Monte Carlo for polymorph S7, as the fit doesn't determine the couplings: it misses an order that is left out by over two fifths of the rms energy
range of the orders' energies, a spin, over k_B (K): 495
a spin had nearly vanished in some of the runs, so this range can include the cost of losing it, and not only that of turning spins

The lowest order after its own relaxation in r²SCAN+U+D4, polymorph S7. A supercell has its own k-mesh, so this energy doesn't compare with the primitive cell's
state         atoms  volume (Å³ an atom)  space group  E (eV)         gap (eV)  moments (μB)
lowest order  80     20.054               P1           -176426.69976  0.09      O |m| 0.00 to 0.57 Er +2.96,+2.96,+2.96,+2.96,+2.96,+2.96,+2.96,+2.96
runs in which some moments turned over or changed size, to under a third, and which so ended in another state than they started in: this one



Our DFT code, the run with spin–orbit coupling, polymorph S7. Fully relativistic potentials give this energy a zero of its own.
  R²SCAN+U gives a shell that isn't half full too little orbital moment, in an f shell by several times, so its orbital and total
  moments here are unreliable
Magnetization: |M| = 23.6072 μB,  M = (+23.6072, -0.0011, -0.0004) μB
E sigma→0 (E₀):  -176193.007067 eV
--- Hubbard shell moments (per corrected site; Tr N in electrons; μ in μ_B) ---
  shell 0 (Er): Tr N=10.9993  μ_S=(+2.9019, -0.0003, -0.0002)  μ_L=(+0.9745, -0.0073, -0.0031)  μ=(+3.8763, -0.0076, -0.0033)
  shell 1 (Er): Tr N=10.9994  μ_S=(+2.9018, -0.0003, -0.0002)  μ_L=(+0.9737, -0.0071, -0.0037)  μ=(+3.8755, -0.0075, -0.0039)
  shell 2 (Er): Tr N=10.9967  μ_S=(+2.9043, +0.0003, +0.0001)  μ_L=(+0.9788, +0.0065, +0.0025)  μ=(+3.8832, +0.0068, +0.0026)
  shell 3 (Er): Tr N=10.9991  μ_S=(+2.9022, -0.0002, -0.0001)  μ_L=(+0.9770, -0.0022, -0.0022)  μ=(+3.8792, -0.0024, -0.0023)
  shell 4 (Er): Tr N=10.9993  μ_S=(+2.9019, -0.0003, -0.0002)  μ_L=(+0.9745, -0.0073, -0.0031)  μ=(+3.8763, -0.0076, -0.0033)
  (the other shells' lines are left out)

The calculations on polymorph S7 stopped here
The hybrid's relaxation didn't end.

Starting structure, polymorph S8, as r²SCAN+rVV10 relaxed it
atoms  volume (Å³ an atom)
40     19.732

Our DFT code, linear response in r²SCAN+U, polymorph S8, in a first state, with U in = Er 4.0 eV, cell repeated 2×1×1
Crystal: 80 atoms, lattice volume = 1578.574 Å³
The response gave no U.

Our DFT code, linear response in r²SCAN+U, polymorph S8, in the lowest state of the search below, with U in = Er 4.0 eV, cell repeated 2×1×1
Crystal: 80 atoms, lattice volume = 1578.574 Å³
The response gave no U.

U by element, polymorph S8. The U used comes from the state before the last search, as the mean over that element's sites, and the last column is how far it moves when recalculated in that search's lowest state
element  U used (eV)  from                           change (eV)
Er       4.0          not calculated: a trial value  no usable value

Occupation-matrix control in r²SCAN+U, polymorph S8, Er with 11 electrons: 62 of 63 starts converged (its two orbital bases give 63 distinct high-spin fillings), and the lowest 10 are listed.
  
start                                                                         above lowest (eV an ion)  gap (eV)  moments (μB)
↑ z3 xz2 yz2 z(x2-y2) xyz x(x2-3y2) y(3x2-y2), ↓ z3 xz2 x(x2-3y2) y(3x2-y2)   0.0000                    0.14      O |m| 0.00 to 0.58 Er |m| 2.96 to 2.96
↑ x3 y3 z3 x(y2-z2) y(z2-x2) z(x2-y2) xyz, ↓ y3 z3 y(z2-x2) xyz               0.0013                    0.13      O |m| 0.00 to 0.58 Er |m| 2.96 to 2.96
↑ z3 xz2 yz2 z(x2-y2) xyz x(x2-3y2) y(3x2-y2), ↓ yz2 z(x2-y2) xyz x(x2-3y2)   0.0082                    0.10      O |m| 0.00 to 0.57 Er |m| 2.96 to 2.96
↑ z3 xz2 yz2 z(x2-y2) xyz x(x2-3y2) y(3x2-y2), ↓ z3 yz2 z(x2-y2) x(x2-3y2)    0.0087                    0.11      O |m| 0.00 to 0.58 Er |m| 2.96 to 2.96
↑ x3 y3 z3 x(y2-z2) y(z2-x2) z(x2-y2) xyz, ↓ z3 x(y2-z2) y(z2-x2) xyz         0.0129                    0.11      O |m| 0.00 to 0.58 Er |m| 2.96 to 2.96
↑ z3 xz2 yz2 z(x2-y2) xyz x(x2-3y2) y(3x2-y2), ↓ z3 xz2 yz2 xyz               0.0136                    0.11      O |m| 0.00 to 0.58 Er |m| 2.96 to 2.96
↑ x3 y3 z3 x(y2-z2) y(z2-x2) z(x2-y2) xyz, ↓ y3 z3 y(z2-x2) z(x2-y2)          0.0168                    0.10      O |m| 0.00 to 0.58 Er |m| 2.96 to 2.96
↑ x3 y3 z3 x(y2-z2) y(z2-x2) z(x2-y2) xyz, ↓ x3 y(z2-x2) z(x2-y2) xyz         0.0206                    0.10      O |m| 0.00 to 0.58 Er |m| 2.96 to 2.96
↑ x3 y3 z3 x(y2-z2) y(z2-x2) z(x2-y2) xyz, ↓ z3 x(y2-z2) y(z2-x2) z(x2-y2)    0.0212                    0.10      O |m| 0.00 to 0.58 Er |m| 2.96 to 2.96
↑ z3 xz2 yz2 z(x2-y2) xyz x(x2-3y2) y(3x2-y2), ↓ xz2 xyz x(x2-3y2) y(3x2-y2)  0.1209                    0.10      O |m| 0.00 to 0.58 Er |m| 2.96 to 2.96

The routes to the ground state at that U, polymorph S8. Each is named for its start, which the run is free to leave. The fillings tried have the nominal charge's count of electrons, or one within an electron of it. Where none of them beat the state that the search began with, an element's lowest filling is that state's
route                          E (eV)         gap (eV)  moments (μB)
lowest of all                  -88211.35418   0.141     O |m| 0.00 to 0.58 Er -2.96,+2.96,+2.96,+2.96
each element's lowest filling  -88211.26635   0.111     O |m| 0.00 to 0.58 Er +2.96,+2.96,+2.96,+2.96
Our code's search              -88201.7321    0.081     Er -0.99,+0.99,-0.99,-2.96
U-ramping                      not converged            none

Unlike fillings after relaxation of the cell and atoms in r²SCAN+U+D4, polymorph S8. The spin orders are calculated on filling 2
state      atoms  volume (Å³ an atom)  space group  E (eV)        gap (eV)  moments (μB)
filling 1  40     20.293               P1           -88213.36013  0.183     O |m| 0.00 to 0.57 Er +2.96,+2.96,+2.96,+2.96
filling 2  40     20.152               P1           -88213.36669  0.152     O |m| 0.00 to 0.58 Er +2.96,+2.96,+2.96,+2.96

The primitive cell to which the supercells and wavevectors below refer, and its spins, polymorph S8
a =   6.2643   0.0135   0.0580  (Å; length 6.265)
b =  -0.1084   6.2957   0.0451  (Å; length 6.297)
c =  -2.1127   0.0435  20.4187  (Å; length 20.528)
element  fractional position   moment (μB)
O        0.9536 0.2509 0.3312  +0.57
O        0.2724 0.0110 0.5058  +0.57
O        0.6856 0.2420 0.4519  +0.57
O        0.4796 0.5385 0.2744  +0.57
O        0.6616 0.7304 0.4765  +0.56
O        0.5212 0.0408 0.2747  +0.57
O        0.9206 0.7375 0.2887  +0.57
O        0.2343 0.4808 0.4450  -0.56
Er       0.1726 0.2587 0.9363  +2.96
Er       0.6437 0.3241 0.0106  +2.96
Er       0.2039 0.8078 0.0138  +2.96
Er       0.6096 0.7746 0.9332  +2.96


The order that is called the lowest from here on, polymorph S8
dududuuuuuddududududuudd in 100/020/001
By total energy a primitive cell, a run in another supercell lies below it, because the two supercells' parallel starts differ by more than its lead over that run. That can come from their k-meshes, or from a parallel start trapped in a higher state, which would flatter its supercell's orders, so this order may not be the lowest.





No Monte Carlo for polymorph S8, as the fit doesn't determine the couplings: it misses an order that is left out by over two fifths of the rms energy
range of the orders' energies, a spin, over k_B (K): 1.05e+03
a spin had nearly vanished in some of the runs, so this range can include the cost of losing it, and not only that of turning spins

The lowest order after its own relaxation in r²SCAN+U+D4, polymorph S8. A supercell has its own k-mesh, so this energy doesn't compare with the primitive cell's
state         atoms  volume (Å³ an atom)  space group  E (eV)         gap (eV)  moments (μB)
lowest order  80     20.017               P1           -176426.79355  0.201     O |m| 0.00 to 0.58 Er +2.96,+2.96,-2.96,-2.96,+2.96,+2.96,-2.96,-2.96
runs in which some moments turned over or changed size, to under a third, and which so ended in another state than they started in: this one



Our DFT code, the run with spin–orbit coupling, polymorph S8. Fully relativistic potentials give this energy a zero of its own.
  R²SCAN+U gives a shell that isn't half full too little orbital moment, in an f shell by several times, so its orbital and total
  moments here are unreliable
Magnetization: |M| = 0.0047 μB,  M = (+0.0046, +0.0004, -0.0009) μB
E sigma→0 (E₀):  -176192.634578 eV
--- Hubbard shell moments (per corrected site; Tr N in electrons; μ in μ_B) ---
  shell 0 (Er): Tr N=10.9989  μ_S=(+2.9023, -0.0002, -0.0000)  μ_L=(+0.9764, -0.0030, +0.0019)  μ=(+3.8787, -0.0032, +0.0019)
  shell 1 (Er): Tr N=10.9985  μ_S=(+2.9029, +0.0001, +0.0000)  μ_L=(+0.9794, +0.0006, +0.0017)  μ=(+3.8823, +0.0007, +0.0017)
  shell 2 (Er): Tr N=10.9983  μ_S=(-2.9028, -0.0002, +0.0000)  μ_L=(-0.9757, -0.0036, +0.0038)  μ=(-3.8785, -0.0038, +0.0038)
  shell 3 (Er): Tr N=11.0047  μ_S=(-2.8922, +0.0007, -0.0001)  μ_L=(-1.0530, +0.0138, +0.0006)  μ=(-3.9452, +0.0145, +0.0005)
  shell 4 (Er): Tr N=10.9988  μ_S=(+2.9024, -0.0002, -0.0000)  μ_L=(+0.9766, -0.0029, +0.0020)  μ=(+3.8790, -0.0032, +0.0019)
  (the other shells' lines are left out)

Our DFT code, high-frequency dielectric response in HSE06, polymorph S8
The run gave no tensor, so it sets no share of exact exchange, and the final method is HSE06+D4.


The lowest order's own cell after that relaxation, and its moments over 0.3 μB, polymorph S8. Some moments turned over or were lost in that relaxation, so this is no longer the lowest order
a =   6.2722   0.0463   0.0963  (Å; length 6.273)
b =  -0.1515  12.6032   0.2407  (Å; length 12.606)
c =  -1.9991   0.2667  21.1186  (Å; length 21.215)
element  fractional position   moment (μB)
O        0.9074 0.1344 0.3050  -0.56
O        0.0934 0.1352 0.2977  -0.55
O        0.3101 0.5009 0.5092  +0.55
O        0.7423 0.1240 0.4487  -0.56
O        0.4830 0.2697 0.2726  +0.55
O        0.7290 0.3516 0.4961  -0.55
O        0.7933 0.1012 0.5027  -0.55
O        0.4893 0.0052 0.2754  +0.55
O        0.9179 0.3862 0.2848  +0.55
O        0.0725 0.3820 0.3211  +0.56
O        0.7736 0.3779 0.4444  -0.56
O        0.2118 0.2376 0.4439  +0.55
O        0.5161 0.5073 0.3305  -0.55
O        0.2458 0.4912 0.4554  +0.55
O        0.2322 0.2433 0.5000  +0.55
O        0.5123 0.2638 0.3287  +0.55
Er       0.1739 0.1296 0.9341  +2.96
Er       0.6336 0.1524 0.0084  +2.96
Er       0.1941 0.4000 0.0092  -2.96
Er       0.6091 0.3819 0.9335  +2.96
O        0.9763 0.6297 0.3385  +0.55
O        0.0319 0.6374 0.2861  +0.56
O        0.6974 0.6247 0.4583  -0.56
O        0.4795 0.7652 0.2727  -0.55
O        0.7100 0.8575 0.4936  -0.55
O        0.8316 0.6047 0.4997  -0.55
O        0.4742 0.5115 0.2748  -0.55
O        0.9258 0.8864 0.2870  +0.55
O        0.0807 0.8863 0.3232  +0.55
O        0.8170 0.8720 0.4502  -0.56
O        0.2525 0.7423 0.4476  -0.56
O        0.5174 1.0000 0.3315  +0.55
O        0.2541 0.7492 0.5035  -0.55
O        0.5275 0.7586 0.3281  -0.55
Er       0.1738 0.6296 0.9340  +2.96
Er       0.6334 0.6525 0.0084  +2.96
Er       0.1942 0.9001 0.0093  -2.96
Er       0.6091 0.8818 0.9334  -2.96

Our DFT code, HSE06+D4, polymorph S8: the lowest order once more, with slower mixing and whole bands filled, since none of the final hybrid runs ended in it. It is on the structure that r²SCAN+U+D4 relaxed, at 500 eV and on a 2×1×1 k-mesh
Crystal: 80 atoms, lattice volume = 1601.359 Å³
Magnetization: -4.0000 μB (326.0000 up, 330.0000 down)
Absolute magnetization: 56.9237 μB (∫|ρ↑−ρ↓|, with the PAW one-centre terms)
E sigma→0 (E₀):  -176122.583160 eV
gap on that mesh (eV): 1.557
element  moment in r²SCAN+U (μB)  in HSE06 (μB)
O        -0.57                    -0.57
O        -0.56                    -0.56
O        +0.56                    +0.56
O        -0.57                    -0.57
O        +0.56                    +0.56
O        -0.56                    -0.56
O        -0.56                    -0.56
O        +0.56                    +0.56
O        +0.56                    +0.56
O        +0.57                    +0.57
O        -0.58                    -0.57
O        +0.57                    +0.56
O        -0.57                    -0.56
O        +0.56                    +0.56
O        +0.56                    +0.56
O        +0.57                    +0.57
Er       +2.96                    +2.96
Er       +2.96                    +2.96
Er       -2.96                    -2.96
Er       -2.96                    -2.96
O        +0.57                    +0.57
O        +0.56                    +0.56
O        -0.56                    -0.56
O        -0.58                    -0.57
O        -0.56                    -0.56
O        -0.56                    -0.56
O        -0.56                    -0.56
O        -0.56                    -0.56
O        +0.56                    +0.56
O        +0.57                    +0.57
O        -0.58                    -0.57
O        -0.57                    -0.56
O        +0.56                    +0.56
O        -0.56                    -0.56
O        -0.57                    -0.57
O        -0.56                    -0.56
Er       +2.96                    +2.96
Er       +2.96                    +2.96
Er       -2.96                    -2.96
Er       -2.96                    -2.96
this energy is below that of the earlier row "HSE06+D4, lowest order", so that run had converged to an excited state, and isn't the hybrid's ground state
the r²SCAN+U+D4 relaxation, whose moments this run starts from, had already left that order, so this isn't a run of the lowest order itself
